# Ordering by a cluster expansion and Monte Carlo: YMnCNO3

DFT here is VASP in r²SCAN+rVV10.

## The cells

The lattice of YMnCNO3 (F1), in its primitive cell (Å, degrees and fractional coordinates), with the shared sites' fillings Mn 0.5, Y 0.5
P1; a 3.479, b 6.972, c 7.718, α 70.3, β 81.9, γ 76.9
Mn/Y 0.555 0.909 0.204
Mn/Y 0.658 0.261 0.809
C 0.746 0.070 0.497
C 0.244 0.584 0.503
Mn/Y 0.317 0.796 0.853
Mn/Y 0.945 0.407 0.139
N 0.725 0.124 0.331
O 0.190 0.640 0.339
O 0.164 0.419 0.606
N 0.767 0.014 0.662
O 0.394 0.690 0.559
O 0.150 0.089 0.985
O 0.793 0.740 0.029
O 0.469 0.443 0.978

The last line of VASP's OSZICAR on the fine mesh, in eV for the primitive cell
F1-1, 14 atoms: 1 F= -.17355638E+03 E0= -.17355638E+03  d E =-.136767E-39  mag=     9.9999
O2, 56 atoms: 1 F= -.69410300E+03 E0= -.69410300E+03  d E =-.174932E-63  mag=    39.9998
O3, 28 atoms: 1 F= -.34686962E+03 E0= -.34686962E+03  d E =-.945372E-11  mag=    20.0000
F1-5, 42 atoms: 1 F= -.52027806E+03 E0= -.52027806E+03  d E =-.319362E-70  mag=    30.0000
O5, 28 atoms: 1 F= -.34683435E+03 E0= -.34683435E+03  d E =-.320303E-20  mag=    19.9998
O6, 28 atoms: 1 F= -.34675000E+03 E0= -.34675000E+03  d E =-.112946E-15  mag=    19.9996
O7, 28 atoms: 1 F= -.34674649E+03 E0= -.34674649E+03  d E =-.401604E-11  mag=    19.9997
F1-SQS, 42 atoms: 1 F= -.52011117E+03 E0= -.52011117E+03  d E =-.536328E-11  mag=    29.9998
O9, 42 atoms: 1 F= -.52003187E+03 E0= -.52003187E+03  d E =-.778401E-22  mag=    29.9994
O10, 28 atoms: 1 F= -.34665665E+03 E0= -.34665665E+03  d E =-.193321E-58  mag=    20.0001
O11, 28 atoms: 1 F= -.34664104E+03 E0= -.34664104E+03  d E =-.710454E-67  mag=    19.9999
O12, 28 atoms: 1 F= -.34663522E+03 E0= -.34663522E+03  d E =-.392785E-31  mag=    19.9996
O13, 28 atoms: 1 F= -.34662464E+03 E0= -.34662464E+03  d E =-.236942E-34  mag=    19.9997
O14, 28 atoms: 1 F= -.34661615E+03 E0= -.34661615E+03  d E =-.104765E-15  mag=    20.0000
O15, 28 atoms: 1 F= -.34659742E+03 E0= -.34659742E+03  d E =-.897921E-32  mag=    20.0001
O16, 28 atoms: 1 F= -.34653814E+03 E0= -.34653814E+03  d E =-.446922E-67  mag=    19.9996
O17, 28 atoms: 1 F= -.34652243E+03 E0= -.34652243E+03  d E =-.584687E-85  mag=    19.9996
O18, 28 atoms: 1 F= -.34651501E+03 E0= -.34651501E+03  d E =-.847150E-18  mag=    19.9995
O19, 28 atoms: 1 F= -.34651052E+03 E0= -.34651052E+03  d E =-.227649E-20  mag=    19.9995
O20, 28 atoms: 1 F= -.34650619E+03 E0= -.34650619E+03  d E =-.712470E-19  mag=    19.9995
O21, 28 atoms: 1 F= -.34648590E+03 E0= -.34648590E+03  d E =-.276446E-19  mag=    19.9997
O22, 14 atoms: 1 F= -.17323780E+03 E0= -.17323780E+03  d E =-.206408E-12  mag=    10.0001
O23, 28 atoms: 1 F= -.34637189E+03 E0= -.34637189E+03  d E =-.517338E-38  mag=    19.9997
O24, 14 atoms: 1 F= -.17310740E+03 E0= -.17310740E+03  d E =-.370484E-59  mag=    10.0000
O25, 14 atoms: 1 F= -.17280980E+03 E0= -.17280980E+03  d E =-.451543E-33  mag=    10.0000

Orderings in DFT, in meV per atom from the lowest. Those without an earlier name are named O with their rank
| Ordering | Atoms | Space group | Volume (Å³/atom) | Gap in r²SCAN+rVV10 (eV) | DFT | Predicted with it left out |
| --- | --- | --- | --- | --- | --- | --- |
| F1-1 | 14 | P1 | 12.23 | 1.955 | 0.00 | 5.55 |
| O2 | 56 | P1 | 12.26 | 1.813 | 2.19 | 8.96 |
| O3 | 28 | P1 | 12.38 | 2.016 | 8.68 | 17.49 |
| F1-5 | 42 | P1 | 12.05 | 1.846 | 9.31 | 16.00 |
| O5 | 28 | P1 | 12.05 | 1.574 | 9.94 | 19.57 |
| O6 | 28 | P1 | 12.17 | 1.605 | 12.96 | 16.80 |
| O7 | 28 | P1 | 12.16 | 1.870 | 13.08 | 26.88 |
| F1-SQS | 42 | P1 | 12.22 | 2.073 | 13.29 | 19.70 |
| O9 | 42 | P1 | 12.03 | 1.767 | 15.17 | 14.26 |
| O10 | 28 | P1 | 12.08 | 1.940 | 16.29 | 30.82 |
| O11 | 28 | P1 | 12.19 | 1.978 | 16.85 | 15.67 |
| O12 | 28 | P1 | 12.18 | 1.983 | 17.06 | 15.61 |
| O13 | 28 | P1 | 12.17 | 1.967 | 17.43 | 17.47 |
| O14 | 28 | P1 | 12.28 | 1.855 | 17.74 | 15.19 |
| O15 | 28 | P1 | 12.28 | 1.677 | 18.41 | 12.51 |
| O16 | 28 | P1 | 12.08 | 1.978 | 20.52 | 20.09 |
| O17 | 28 | P1 | 12.05 | 2.098 | 21.08 | 18.07 |
| O18 | 28 | P1 | 12.11 | 2.057 | 21.35 | 19.76 |
| O19 | 28 | P1 | 12.09 | 2.079 | 21.51 | 13.98 |
| O20 | 28 | P1 | 12.02 | 2.097 | 21.66 | 17.85 |
| O21 | 28 | P1 | 11.96 | 1.894 | 22.39 | 16.54 |
| O22 | 14 | P1 | 12.02 | 2.364 | 22.76 | 27.31 |
| O23 | 28 | P1 | 12.05 | 1.635 | 26.46 | 14.01 |
| O24 | 14 | P1 | 12.25 | 2.404 | 32.07 | 21.96 |
| O25 | 14 | P1 | 12.24 | 1.564 | 53.33 | 17.98 |

## The lowest new orderings as DFT relaxed them

O3: a 6.942, b 7.081, c 7.944, α 106.2, β 103.5, γ 103.0
Y 0.630 0.979 0.840
Y 0.305 0.274 0.198
C 0.314 0.059 0.502
C 0.632 0.597 0.488
Y 0.413 0.784 0.137
Mn 0.511 0.424 0.863
N 0.368 0.115 0.671
O 0.732 0.708 0.655
O 0.638 0.408 0.423
N 0.259 0.998 0.333
O 0.512 0.658 0.381
O 0.410 0.039 0.016
O 0.628 0.734 0.977
O 0.295 0.431 0.002
Y 0.095 0.902 0.784
Mn 0.817 0.312 0.246
C 0.827 0.080 0.495
C 0.161 0.599 0.512
Mn 0.933 0.845 0.137
Mn 0.985 0.397 0.878
N 0.872 0.113 0.662
O 0.305 0.687 0.668
O 0.144 0.417 0.402
N 0.781 0.041 0.328
O 0.021 0.682 0.466
O 0.983 0.070 0.012
O 0.077 0.701 0.956
O 0.751 0.336 0.997
Energy 8.68 meV per atom.

O5: a 6.725, b 7.135, c 7.643, α 71.2, β 81.0, γ 77.5
Y 0.288 0.906 0.213
Mn 0.295 0.233 0.830
C 0.351 0.114 0.493
C 0.130 0.580 0.505
Y 0.162 0.780 0.840
Mn 0.452 0.406 0.120
N 0.310 0.191 0.330
O 0.097 0.622 0.334
O 0.080 0.422 0.627
N 0.386 0.036 0.655
O 0.218 0.701 0.547
O 0.076 0.057 0.964
O 0.401 0.718 0.033
O 0.211 0.443 0.965
Mn 0.794 0.952 0.154
Y 0.802 0.277 0.792
C 0.897 0.021 0.499
C 0.646 0.619 0.496
Mn 0.642 0.822 0.852
Y 0.957 0.415 0.193
N 0.929 0.047 0.332
O 0.592 0.780 0.366
O 0.709 0.448 0.462
N 0.871 0.996 0.666
O 0.644 0.618 0.666
O 0.553 0.085 0.976
O 0.878 0.730 0.028
O 0.744 0.371 0.034
Energy 9.94 meV per atom.

O6: a 6.856, b 7.118, c 7.870, α 106.5, β 101.0, γ 105.1
Y 0.241 0.051 0.197
Mn 0.557 0.743 0.796
C 0.562 0.932 0.497
C 0.578 0.379 0.504
Y 0.450 0.216 0.846
Mn 0.355 0.581 0.139
N 0.502 0.888 0.329
O 0.595 0.315 0.338
O 0.701 0.558 0.620
N 0.620 0.981 0.665
O 0.431 0.265 0.546
O 0.900 0.926 0.974
O 0.249 0.272 0.035
O 0.554 0.570 0.965
Y 0.740 0.069 0.183
Y 0.054 0.709 0.786
C 0.024 0.934 0.497
C 0.113 0.417 0.509
Mn 0.944 0.165 0.861
Mn 0.847 0.596 0.125
N 0.960 0.892 0.330
O 0.084 0.307 0.341
O 0.251 0.602 0.582
N 0.091 0.982 0.664
O 0.996 0.356 0.606
O 0.410 0.946 0.966
O 0.771 0.288 0.027
O 0.111 0.670 0.044
Energy 12.96 meV per atom.

O7: a 6.929, b 7.002, c 7.693, α 106.1, β 95.3, γ 105.3
Mn 0.350 0.051 0.237
Y 0.506 0.673 0.806
C 0.592 0.936 0.488
C 0.615 0.440 0.491
Mn 0.468 0.155 0.851
Mn 0.259 0.463 0.121
N 0.570 0.895 0.320
O 0.631 0.361 0.321
O 0.748 0.606 0.598
N 0.617 0.980 0.656
O 0.457 0.354 0.548
O 0.795 0.804 0.996
O 0.145 0.146 0.090
O 0.484 0.464 0.977
Y 0.852 0.109 0.204
Y 0.060 0.816 0.860
C 0.099 0.982 0.518
C 0.075 0.472 0.498
Mn 0.927 0.238 0.791
Y 0.809 0.574 0.146
N 0.068 0.915 0.350
O 0.063 0.476 0.329
O 0.196 0.625 0.626
N 0.129 0.055 0.687
O 0.962 0.312 0.527
O 0.391 0.915 0.966
O 0.764 0.244 0.001
O 0.057 0.551 0.969
Energy 13.08 meV per atom.

O10: a 6.941, b 6.992, c 7.650, α 105.1, β 95.0, γ 106.5
Y 0.327 0.013 0.233
Y 0.513 0.683 0.798
C 0.598 0.906 0.475
C 0.596 0.414 0.467
Mn 0.475 0.170 0.841
Mn 0.260 0.475 0.118
N 0.584 0.843 0.307
O 0.620 0.335 0.298
O 0.713 0.592 0.566
N 0.611 0.973 0.642
O 0.445 0.309 0.526
O 0.811 0.813 0.974
O 0.154 0.173 0.114
O 0.485 0.469 0.966
Y 0.840 0.115 0.178
Mn 0.067 0.812 0.862
C 0.081 0.972 0.539
C 0.055 0.464 0.511
Mn 0.916 0.198 0.763
Y 0.812 0.601 0.152
N 0.031 0.925 0.373
O 0.053 0.493 0.352
O 0.174 0.600 0.655
N 0.131 0.032 0.708
O 0.933 0.293 0.523
O 0.462 0.958 0.981
O 0.809 0.293 0.981
O 0.130 0.684 0.067
Energy 16.29 meV per atom.

O11: a 6.985, b 7.044, c 7.705, α 104.5, β 99.4, γ 106.2
Mn 0.276 0.044 0.184
Y 0.534 0.714 0.794
C 0.549 0.927 0.494
C 0.589 0.405 0.513
Y 0.458 0.210 0.868
Mn 0.333 0.566 0.145
N 0.499 0.859 0.326
O 0.567 0.287 0.350
O 0.728 0.588 0.580
N 0.603 0.000 0.663
O 0.463 0.351 0.612
O 0.863 0.914 0.951
O 0.239 0.249 0.037
O 0.564 0.563 0.003
Y 0.770 0.082 0.207
Mn 0.028 0.745 0.799
C 0.075 0.941 0.488
C 0.077 0.415 0.505
Y 0.954 0.209 0.843
Mn 0.866 0.605 0.127
N 0.035 0.908 0.319
O 0.084 0.377 0.336
O 0.194 0.589 0.627
N 0.113 0.980 0.656
O 0.943 0.280 0.550
O 0.439 0.946 0.990
O 0.770 0.288 0.038
O 0.073 0.569 0.965
Energy 16.85 meV per atom.

O12: a 6.931, b 7.095, c 8.066, α 68.4, β 69.5, γ 74.4
Mn 0.834 0.111 0.771
Mn 0.837 0.781 0.153
C 0.636 0.949 0.492
C 0.693 0.434 0.492
Y 0.972 0.206 0.158
Y 0.780 0.598 0.811
N 0.573 0.908 0.661
O 0.648 0.425 0.663
O 0.608 0.586 0.379
N 0.706 0.989 0.323
O 0.825 0.286 0.441
O 0.597 0.926 0.015
O 0.800 0.259 0.959
O 0.925 0.552 0.035
Mn 0.339 0.057 0.834
Y 0.355 0.712 0.214
C 0.137 0.916 0.522
C 0.173 0.381 0.512
Y 0.482 0.210 0.128
Mn 0.229 0.605 0.877
N 0.053 0.843 0.689
O 0.140 0.227 0.656
O 0.063 0.560 0.506
N 0.215 0.989 0.356
O 0.325 0.365 0.365
O 0.120 0.895 0.062
O 0.273 0.279 0.955
O 0.460 0.561 0.997
Energy 17.06 meV per atom.

O13: a 7.021, b 6.896, c 7.933, α 102.5, β 106.6, γ 103.7
Mn 0.577 0.900 0.821
Y 0.185 0.210 0.184
C 0.467 0.081 0.508
C 0.665 0.562 0.507
Mn 0.340 0.761 0.128
Y 0.413 0.382 0.876
N 0.524 0.140 0.677
O 0.803 0.500 0.610
O 0.556 0.449 0.342
N 0.411 0.028 0.340
O 0.655 0.745 0.575
O 0.351 0.094 0.984
O 0.561 0.734 0.003
O 0.222 0.444 0.037
Y 0.031 0.872 0.766
Mn 0.659 0.210 0.196
C 0.980 0.135 0.482
C 0.156 0.631 0.501
Mn 0.856 0.741 0.171
Y 0.898 0.374 0.856
N 0.058 0.185 0.650
O 0.251 0.672 0.680
O 0.180 0.491 0.388
N 0.903 0.081 0.312
O 0.037 0.742 0.453
O 0.896 0.076 0.930
O 0.029 0.739 0.996
O 0.734 0.413 0.054
Energy 17.43 meV per atom.

O14: a 6.973, b 6.991, c 7.980, α 104.9, β 105.7, γ 102.7
Mn 0.633 0.931 0.820
Y 0.288 0.283 0.215
C 0.361 0.053 0.519
C 0.633 0.600 0.489
Y 0.419 0.788 0.140
Mn 0.492 0.405 0.864
N 0.431 0.094 0.688
O 0.747 0.721 0.653
O 0.645 0.416 0.424
N 0.287 0.010 0.352
O 0.490 0.654 0.388
O 0.424 0.070 0.042
O 0.600 0.725 0.958
O 0.294 0.429 0.010
Y 0.113 0.919 0.792
Mn 0.759 0.253 0.192
C 0.859 0.086 0.494
C 0.117 0.599 0.491
Y 0.919 0.788 0.148
Mn 0.981 0.395 0.879
N 0.944 0.146 0.660
O 0.239 0.648 0.657
O 0.089 0.423 0.369
N 0.775 0.019 0.325
O 0.017 0.724 0.448
O 0.962 0.064 0.015
O 0.090 0.712 0.961
O 0.788 0.434 0.035
Energy 17.74 meV per atom.

O15: a 6.915, b 7.053, c 7.845, α 67.8, β 79.6, γ 77.5
Y 0.287 0.923 0.204
Mn 0.317 0.250 0.803
C 0.384 0.088 0.503
C 0.117 0.604 0.506
Y 0.161 0.785 0.845
Mn 0.443 0.401 0.126
N 0.365 0.151 0.339
O 0.072 0.664 0.340
O 0.084 0.426 0.624
N 0.397 0.019 0.670
O 0.205 0.722 0.548
O 0.069 0.062 0.966
O 0.381 0.716 0.043
O 0.226 0.431 0.961
Mn 0.818 0.910 0.184
Y 0.808 0.277 0.797
C 0.905 0.057 0.486
C 0.612 0.602 0.513
Y 0.654 0.789 0.863
Mn 0.957 0.398 0.132
N 0.925 0.096 0.318
O 0.585 0.730 0.348
O 0.570 0.417 0.571
N 0.890 0.012 0.654
O 0.695 0.650 0.623
O 0.573 0.065 0.977
O 0.895 0.714 0.035
O 0.720 0.430 0.993
Energy 18.41 meV per atom.

O16: a 6.962, b 6.961, c 7.616, α 70.6, β 84.6, γ 76.4
Y 0.333 0.890 0.217
Mn 0.349 0.250 0.821
C 0.326 0.113 0.506
C 0.118 0.615 0.504
Y 0.165 0.790 0.845
Y 0.512 0.371 0.144
N 0.277 0.180 0.343
O 0.080 0.665 0.330
O 0.074 0.454 0.626
N 0.376 0.040 0.670
O 0.211 0.732 0.550
O 0.094 0.052 0.998
O 0.427 0.719 0.012
O 0.247 0.443 0.967
Mn 0.845 0.923 0.166
Mn 0.879 0.261 0.790
C 0.854 0.092 0.486
C 0.590 0.555 0.516
Y 0.671 0.780 0.820
Mn 0.997 0.393 0.126
N 0.825 0.152 0.318
O 0.536 0.562 0.355
O 0.586 0.391 0.657
N 0.883 0.029 0.654
O 0.643 0.714 0.530
O 0.558 0.068 0.055
O 0.901 0.725 0.015
O 0.762 0.436 0.949
Energy 20.52 meV per atom.

O17: a 7.007, b 6.932, c 7.676, α 105.5, β 97.4, γ 105.9
Y 0.252 0.117 0.212
Mn 0.499 0.735 0.781
C 0.605 0.906 0.484
C 0.600 0.419 0.501
Y 0.441 0.209 0.830
Mn 0.334 0.638 0.101
N 0.612 0.849 0.319
O 0.618 0.376 0.330
O 0.714 0.586 0.625
N 0.599 0.964 0.648
O 0.450 0.285 0.536
O 0.923 0.947 0.030
O 0.253 0.302 0.027
O 0.545 0.563 0.940
Mn 0.734 0.088 0.185
Mn 0.024 0.740 0.814
C 0.110 0.909 0.513
C 0.065 0.393 0.519
Y 0.946 0.206 0.859
Y 0.813 0.618 0.146
N 0.122 0.850 0.353
O 0.060 0.330 0.344
O 0.195 0.569 0.625
N 0.102 0.971 0.677
O 0.933 0.281 0.583
O 0.384 0.929 0.997
O 0.723 0.270 0.017
O 0.034 0.560 0.976
Energy 21.08 meV per atom.

O18: a 7.037, b 6.963, c 8.109, α 66.8, β 70.3, γ 74.1
Mn 0.893 0.084 0.820
Mn 0.909 0.726 0.205
C 0.662 0.893 0.496
C 0.589 0.457 0.509
Mn 0.011 0.191 0.135
Y 0.773 0.615 0.873
N 0.563 0.826 0.659
O 0.413 0.496 0.620
O 0.630 0.587 0.342
N 0.757 0.961 0.334
O 0.708 0.284 0.568
O 0.618 0.930 0.969
O 0.796 0.265 0.986
O 0.970 0.547 0.048
Y 0.398 0.125 0.777
Mn 0.387 0.749 0.191
C 0.119 0.914 0.497
C 0.170 0.392 0.494
Y 0.494 0.196 0.166
Y 0.267 0.629 0.861
N 0.029 0.859 0.662
O 0.063 0.358 0.664
O 0.124 0.559 0.364
N 0.210 0.972 0.331
O 0.331 0.254 0.461
O 0.149 0.921 0.965
O 0.298 0.275 0.984
O 0.466 0.546 0.048
Energy 21.35 meV per atom.

O19: a 7.012, b 6.892, c 7.637, α 70.8, β 82.0, γ 76.8
Mn 0.288 0.912 0.195
Mn 0.353 0.267 0.805
C 0.364 0.067 0.504
C 0.128 0.597 0.525
Y 0.159 0.793 0.856
Y 0.491 0.398 0.153
N 0.355 0.098 0.338
O 0.095 0.676 0.348
O 0.083 0.422 0.623
N 0.379 0.035 0.669
O 0.215 0.699 0.592
O 0.048 0.057 0.016
O 0.403 0.737 0.024
O 0.248 0.431 0.982
Y 0.801 0.885 0.211
Mn 0.831 0.247 0.805
C 0.851 0.108 0.485
C 0.613 0.585 0.501
Y 0.662 0.802 0.832
Mn 0.979 0.368 0.095
N 0.806 0.184 0.324
O 0.576 0.625 0.329
O 0.583 0.416 0.623
N 0.891 0.028 0.648
O 0.689 0.721 0.538
O 0.600 0.073 0.986
O 0.900 0.704 0.024
O 0.727 0.454 0.943
Energy 21.51 meV per atom.

O20: a 6.956, b 6.929, c 7.647, α 70.0, β 83.2, γ 76.6
Mn 0.338 0.916 0.186
Mn 0.370 0.265 0.800
C 0.333 0.084 0.506
C 0.082 0.559 0.489
Mn 0.182 0.795 0.858
Y 0.507 0.389 0.146
N 0.303 0.140 0.340
O 0.000 0.515 0.368
O 0.095 0.434 0.656
N 0.365 0.027 0.673
O 0.137 0.736 0.436
O 0.064 0.078 0.045
O 0.415 0.732 0.024
O 0.273 0.446 0.958
Y 0.844 0.877 0.218
Mn 0.864 0.248 0.814
C 0.836 0.110 0.501
C 0.616 0.597 0.505
Y 0.673 0.802 0.835
Y 0.013 0.375 0.132
N 0.780 0.170 0.341
O 0.583 0.633 0.333
O 0.583 0.432 0.632
N 0.890 0.043 0.660
O 0.690 0.734 0.542
O 0.597 0.071 0.017
O 0.930 0.729 0.005
O 0.755 0.454 0.954
Energy 21.66 meV per atom.

O21: a 6.942, b 6.784, c 7.689, α 71.9, β 80.8, γ 78.2
Y 0.354 0.878 0.214
Mn 0.443 0.210 0.805
C 0.274 0.124 0.516
C 0.094 0.607 0.495
Mn 0.246 0.734 0.822
Y 0.529 0.373 0.137
N 0.287 0.177 0.349
O 0.090 0.634 0.317
O 0.015 0.464 0.612
N 0.259 0.069 0.685
O 0.178 0.737 0.535
O 0.093 0.075 0.078
O 0.457 0.727 0.996
O 0.293 0.414 0.950
Mn 0.856 0.898 0.205
Y 0.923 0.174 0.835
C 0.760 0.107 0.504
C 0.580 0.585 0.487
Mn 0.733 0.741 0.845
Y 0.031 0.397 0.144
N 0.796 0.170 0.338
O 0.502 0.519 0.378
O 0.590 0.484 0.655
N 0.723 0.047 0.672
O 0.633 0.768 0.418
O 0.609 0.077 0.044
O 0.963 0.774 0.972
O 0.807 0.428 0.965
Energy 22.39 meV per atom.

## Every temperature

Canonical Monte Carlo (mchammer), cooling 16 boxes of 12×6×6 cells with 1728 shared sites, for about 141 kept sweeps at each temperature. Energies are from the lowest ordering in DFT, and ± is the standard error over the boxes. Vibrations are left out. The random limit has 20.66 meV per atom (± 6.71 over refits, in its height over the lowest ordering's fitted energy), and an entropy of 0.1980 k per atom, from which the rest is integrated. Its error grows on cooling, and can take it below zero
| T (K) | Energy (meV/atom) | Heat capacity (k per shared site) | Entropy (k/atom) | Free energy (meV/atom) |
| --- | --- | --- | --- | --- |
| 40000 | 20.65 ± 0.01 | 0.000 ± 0.000 | 0.1980 | −661.98 |
| 16000 | 20.44 ± 0.01 | 0.001 ± 0.000 | 0.1979 | −252.46 |
| 9000 | 20.20 ± 0.01 | 0.002 ± 0.000 | 0.1977 | −133.12 |
| 6000 | 19.95 ± 0.01 | 0.006 ± 0.000 | 0.1973 | −82.06 |
| 4000 | 19.52 ± 0.01 | 0.014 ± 0.001 | 0.1963 | −48.13 |
| 3000 | 19.10 ± 0.01 | 0.022 ± 0.001 | 0.1948 | −31.27 |
| 2400 | 18.65 ± 0.01 | 0.036 ± 0.001 | 0.1929 | −21.24 |
| 2000 | 18.14 ± 0.01 | 0.062 ± 0.003 | 0.1902 | −14.63 |
| 1700 | 17.48 ± 0.01 | 0.111 ± 0.005 | 0.1860 | −9.77 |
| 1450 | 16.44 ± 0.01 | 0.242 ± 0.007 | 0.1782 | −5.84 |
| 1342 | 15.62 ± 0.02 | 0.370 ± 0.010 | 0.1715 | −4.21 |
| 1290 | 15.13 ± 0.02 | 0.404 ± 0.011 | 0.1671 | −3.45 |
| 1239 | 14.49 ± 0.01 | 0.574 ± 0.018 | 0.1613 | −2.73 |
| 1200 | 13.89 ± 0.02 | 0.642 ± 0.016 | 0.1556 | −2.19 |
| 1136 | 12.76 ± 0.02 | 0.798 ± 0.018 | 0.1443 | −1.37 |
| 1084 | 11.70 ± 0.02 | 0.900 ± 0.026 | 0.1332 | −0.74 |
| 1050 | 10.91 ± 0.02 | 0.937 ± 0.024 | 0.1246 | −0.37 |
| 981 | 9.38 ± 0.01 | 0.856 ± 0.039 | 0.1071 | 0.32 |
| 929 | 8.27 ± 0.02 | 0.799 ± 0.021 | 0.0937 | 0.78 |
| 900 | 7.72 ± 0.02 | 0.770 ± 0.035 | 0.0866 | 1.00 |
| 877 | 7.31 ± 0.02 | 0.647 ± 0.020 | 0.0813 | 1.17 |
| 826 | 6.46 ± 0.02 | 0.554 ± 0.021 | 0.0697 | 1.50 |
| 780 | 5.84 ± 0.02 | 0.541 ± 0.028 | 0.0608 | 1.76 |
| 680 | 4.74 ± 0.02 | 0.309 ± 0.018 | 0.0431 | 2.21 |
| 600 | 4.09 ± 0.01 | 0.227 ± 0.021 | 0.0312 | 2.47 |
| 520 | 3.60 ± 0.01 | 0.157 ± 0.020 | 0.0212 | 2.65 |
| 450 | 3.28 ± 0.02 | 0.088 ± 0.011 | 0.0134 | 2.76 |
| 390 | 3.12 ± 0.02 | 0.054 ± 0.011 | 0.0089 | 2.82 |
| 340 | 3.00 ± 0.01 | 0.038 ± 0.009 | 0.0051 | 2.85 |
| 300 | 2.95 ± 0.01 | 0.019 ± 0.006 | 0.0031 | 2.86 |
| 260 | 2.90 ± 0.01 | 0.007 ± 0.003 | 0.0011 | 2.87 |
| 225 | 2.89 ± 0.01 | 0.008 ± 0.006 | 0.0008 | 2.87 |
| 195 | 2.88 ± 0.01 | 0.001 ± 0.001 | 0.0005 | 2.88 |
| 170 | 2.88 ± 0.01 | 0.000 ± 0.000 | 0.0003 | 2.88 |
| 145 | 2.88 ± 0.00 | 0.002 ± 0.002 | 0.0000 | 2.88 |
| 125 | 2.87 ± 0.00 | 0.000 ± 0.000 | −0.0002 | 2.88 |
| 105 | 2.87 ± 0.00 | 0.000 ± 0.000 | −0.0006 | 2.88 |
| 90 | 2.87 ± 0.00 | 0.000 ± 0.000 | −0.0009 | 2.88 |
| 75 | 2.87 ± 0.00 | 0.000 ± 0.000 | −0.0009 | 2.87 |
| 62 | 2.87 ± 0.00 | 0.000 ± 0.000 | −0.0009 | 2.87 |
| 50 | 2.87 ± 0.00 | 0.000 ± 0.000 | −0.0009 | 2.87 |
| 40 | 2.87 ± 0.00 | 0.000 ± 0.000 | −0.0009 | 2.87 |

Order of Mn/Y in those boxes. α is the Warren–Cowley parameter of a shell, with its number of neighbours: negative where unlike neighbours are commoner than by chance. The strongest wave's share of the occupations' variance, and the correlation beyond a quarter of the box along each axis (a root mean square), are near 0 without long-range order. Both leave out the order that comes from each element's preference for kinds of site, which the next table has, so they are also 0 in a crystal that is fully ordered in that way
| T (K) | α at 3.51 Å (8.5) | α at 4.38 Å (0.5) | α at 4.73 Å (1) | α at 4.93 Å (1) | α at 5.10 Å (0.5) | Strongest wave | Far along a | Far along b | Far along c |
| --- | --- | --- | --- | --- | --- | --- | --- | --- | --- |
| 40000 | −0.002 | 0.000 | −0.001 | −0.003 | −0.002 | 0.014 | 0.03 | 0.03 | 0.03 |
| 16000 | −0.002 | 0.001 | −0.001 | −0.003 | −0.005 | 0.014 | 0.02 | 0.03 | 0.03 |
| 9000 | −0.003 | 0.005 | −0.005 | −0.005 | −0.019 | 0.014 | 0.02 | 0.03 | 0.03 |
| 6000 | −0.002 | 0.005 | −0.007 | −0.005 | −0.025 | 0.014 | 0.02 | 0.03 | 0.03 |
| 4000 | −0.004 | 0.016 | −0.003 | −0.013 | −0.038 | 0.014 | 0.03 | 0.03 | 0.03 |
| 3000 | −0.006 | 0.012 | −0.014 | −0.013 | −0.054 | 0.014 | 0.02 | 0.02 | 0.02 |
| 2400 | −0.007 | 0.010 | −0.010 | −0.019 | −0.072 | 0.014 | 0.02 | 0.03 | 0.03 |
| 2000 | −0.009 | −0.002 | −0.013 | −0.023 | −0.097 | 0.014 | 0.02 | 0.03 | 0.03 |
| 1700 | −0.011 | −0.014 | −0.017 | −0.025 | −0.128 | 0.014 | 0.02 | 0.03 | 0.03 |
| 1450 | −0.016 | −0.047 | −0.016 | −0.026 | −0.176 | 0.014 | 0.02 | 0.03 | 0.03 |
| 1342 | −0.017 | −0.086 | −0.022 | −0.024 | −0.216 | 0.014 | 0.02 | 0.02 | 0.02 |
| 1290 | −0.019 | −0.112 | −0.023 | −0.020 | −0.244 | 0.013 | 0.02 | 0.02 | 0.02 |
| 1239 | −0.021 | −0.147 | −0.029 | −0.014 | −0.274 | 0.013 | 0.02 | 0.02 | 0.02 |
| 1200 | −0.023 | −0.183 | −0.032 | −0.011 | −0.303 | 0.012 | 0.02 | 0.02 | 0.02 |
| 1136 | −0.027 | −0.253 | −0.040 | −0.001 | −0.364 | 0.011 | 0.02 | 0.02 | 0.02 |
| 1084 | −0.031 | −0.318 | −0.047 | 0.008 | −0.418 | 0.010 | 0.02 | 0.02 | 0.02 |
| 1050 | −0.033 | −0.373 | −0.051 | 0.015 | −0.463 | 0.009 | 0.02 | 0.02 | 0.02 |
| 981 | −0.038 | −0.476 | −0.061 | 0.030 | −0.544 | 0.007 | 0.01 | 0.01 | 0.01 |
| 929 | −0.042 | −0.555 | −0.064 | 0.039 | −0.606 | 0.006 | 0.01 | 0.01 | 0.01 |
| 900 | −0.044 | −0.592 | −0.066 | 0.043 | −0.636 | 0.006 | 0.01 | 0.01 | 0.01 |
| 877 | −0.045 | −0.624 | −0.067 | 0.047 | −0.661 | 0.005 | 0.01 | 0.01 | 0.01 |
| 826 | −0.048 | −0.689 | −0.067 | 0.049 | −0.716 | 0.004 | 0.01 | 0.01 | 0.01 |
| 780 | −0.049 | −0.738 | −0.066 | 0.051 | −0.757 | 0.004 | 0.01 | 0.01 | 0.01 |
| 680 | −0.052 | −0.830 | −0.055 | 0.046 | −0.838 | 0.003 | 0.00 | 0.00 | 0.00 |
| 600 | −0.054 | −0.886 | −0.043 | 0.038 | −0.889 | 0.002 | 0.00 | 0.00 | 0.00 |
| 520 | −0.056 | −0.931 | −0.029 | 0.027 | −0.932 | 0.001 | 0.00 | 0.00 | 0.00 |
| 450 | −0.057 | −0.962 | −0.018 | 0.017 | −0.962 | 0.001 | 0.00 | 0.00 | 0.00 |
| 390 | −0.058 | −0.977 | −0.011 | 0.011 | −0.977 | 0.000 | 0.00 | 0.00 | 0.00 |
| 340 | −0.058 | −0.988 | −0.006 | 0.006 | −0.988 | 0.000 | 0.00 | 0.00 | 0.00 |
| 300 | −0.058 | −0.993 | −0.003 | 0.003 | −0.993 | 0.000 | 0.00 | 0.00 | 0.00 |
| 260 | −0.059 | −0.997 | −0.001 | 0.001 | −0.997 | 0.000 | 0.00 | 0.00 | 0.00 |
| 225 | −0.059 | −0.998 | −0.001 | 0.001 | −0.998 | 0.000 | 0.00 | 0.00 | 0.00 |
| 195 | −0.059 | −0.999 | −0.001 | 0.001 | −0.999 | 0.000 | 0.00 | 0.00 | 0.00 |
| 170 | −0.059 | −0.999 | −0.001 | 0.001 | −0.999 | 0.000 | 0.00 | 0.00 | 0.00 |
| 145 | −0.059 | −0.999 | 0.000 | 0.000 | −0.999 | 0.000 | 0.00 | 0.00 | 0.00 |
| 125 | −0.059 | −0.999 | 0.000 | 0.000 | −0.999 | 0.000 | 0.00 | 0.00 | 0.00 |
| 105 | −0.059 | −1.000 | 0.000 | 0.000 | −1.000 | 0.000 | 0.00 | 0.00 | 0.00 |
| 90 | −0.059 | −1.000 | 0.000 | 0.000 | −1.000 | 0.000 | 0.00 | 0.00 | 0.00 |
| 75 | −0.059 | −1.000 | 0.000 | 0.000 | −1.000 | 0.000 | 0.00 | 0.00 | 0.00 |
| 62 | −0.059 | −1.000 | 0.000 | 0.000 | −1.000 | 0.000 | 0.00 | 0.00 | 0.00 |
| 50 | −0.059 | −1.000 | 0.000 | 0.000 | −1.000 | 0.000 | 0.00 | 0.00 | 0.00 |
| 40 | −0.059 | −1.000 | 0.000 | 0.000 | −1.000 | 0.000 | 0.00 | 0.00 | 0.00 |

The three sizes side by side, as 4×4×4 / 12×4×4 / 12×6×6 cells, with about 2667 / 536 / 141 kept sweeps at each temperature. A larger box whose energy stays above a smaller one's may have fallen out of equilibrium, and its entropy is then too high
| T (K) | Energy (meV/atom) | Heat capacity (k per shared site) | Strongest wave of Mn/Y |
| --- | --- | --- | --- |
| 40000 | 20.61 / 20.64 / 20.65 | 0.00 / 0.00 / 0.00 | 0.07 / 0.03 / 0.01 |
| 16000 | 20.44 / 20.44 / 20.44 | 0.00 / 0.00 / 0.00 | 0.07 / 0.03 / 0.01 |
| 9000 | 20.18 / 20.19 / 20.20 | 0.00 / 0.00 / 0.00 | 0.07 / 0.03 / 0.01 |
| 6000 | 19.88 / 19.91 / 19.95 | 0.01 / 0.01 / 0.01 | 0.07 / 0.03 / 0.01 |
| 4000 | 19.50 / 19.50 / 19.52 | 0.01 / 0.01 / 0.01 | 0.07 / 0.03 / 0.01 |
| 3000 | 19.06 / 19.10 / 19.10 | 0.02 / 0.02 / 0.02 | 0.07 / 0.03 / 0.01 |
| 2400 | 18.61 / 18.65 / 18.65 | 0.04 / 0.04 / 0.04 | 0.07 / 0.03 / 0.01 |
| 2000 | 18.09 / 18.16 / 18.14 | 0.07 / 0.07 / 0.06 | 0.07 / 0.03 / 0.01 |
| 1700 | 17.43 / 17.47 / 17.48 | 0.13 / 0.12 / 0.11 | 0.07 / 0.03 / 0.01 |
| 1450 | 16.38 / 16.44 / 16.44 | 0.25 / 0.24 / 0.24 | 0.07 / 0.03 / 0.01 |
| 1342 | 15.56 / 15.61 / 15.62 | 0.38 / 0.37 / 0.37 | 0.07 / 0.03 / 0.01 |
| 1290 | 15.09 / 15.09 / 15.13 | 0.45 / 0.47 / 0.40 | 0.06 / 0.03 / 0.01 |
| 1239 | 14.41 / 14.47 / 14.49 | 0.54 / 0.56 / 0.57 | 0.06 / 0.03 / 0.01 |
| 1200 | 13.79 / 13.89 / 13.89 | 0.65 / 0.64 / 0.64 | 0.06 / 0.02 / 0.01 |
| 1136 | 12.65 / 12.77 / 12.76 | 0.81 / 0.79 / 0.80 | 0.05 / 0.02 / 0.01 |
| 1084 | 11.57 / 11.68 / 11.70 | 0.86 / 0.87 / 0.90 | 0.05 / 0.02 / 0.01 |
| 1050 | 10.84 / 10.89 / 10.91 | 0.91 / 0.93 / 0.94 | 0.04 / 0.02 / 0.01 |
| 981 | 9.23 / 9.34 / 9.38 | 0.90 / 0.86 / 0.86 | 0.04 / 0.01 / 0.01 |
| 929 | 8.19 / 8.25 / 8.27 | 0.83 / 0.82 / 0.80 | 0.03 / 0.01 / 0.01 |
| 900 | 7.63 / 7.65 / 7.72 | 0.74 / 0.79 / 0.77 | 0.03 / 0.01 / 0.01 |
| 877 | 7.20 / 7.28 / 7.31 | 0.69 / 0.72 / 0.65 | 0.02 / 0.01 / 0.01 |
| 826 | 6.38 / 6.45 / 6.46 | 0.61 / 0.60 / 0.55 | 0.02 / 0.01 / 0.00 |
| 780 | 5.73 / 5.83 / 5.84 | 0.52 / 0.53 / 0.54 | 0.02 / 0.01 / 0.00 |
| 680 | 4.69 / 4.72 / 4.74 | 0.36 / 0.33 / 0.31 | 0.01 / 0.00 / 0.00 |
| 600 | 4.03 / 4.13 / 4.09 | 0.27 / 0.27 / 0.23 | 0.01 / 0.00 / 0.00 |
| 520 | 3.56 / 3.62 / 3.60 | 0.19 / 0.21 / 0.16 | 0.00 / 0.00 / 0.00 |
| 450 | 3.26 / 3.30 / 3.28 | 0.17 / 0.15 / 0.09 | 0.00 / 0.00 / 0.00 |
| 390 | 3.00 / 3.06 / 3.12 | 0.11 / 0.10 / 0.05 | 0.00 / 0.00 / 0.00 |
| 340 | 2.92 / 2.97 / 3.00 | 0.06 / 0.06 / 0.04 | 0.00 / 0.00 / 0.00 |
| 300 | 2.89 / 2.91 / 2.95 | 0.03 / 0.04 / 0.02 | 0.00 / 0.00 / 0.00 |
| 260 | 2.87 / 2.87 / 2.90 | 0.01 / 0.01 / 0.01 | 0.00 / 0.00 / 0.00 |
| 225 | 2.87 / 2.87 / 2.89 | 0.00 / 0.00 / 0.01 | 0.00 / 0.00 / 0.00 |
| 195 | 2.87 / 2.87 / 2.88 | 0.00 / 0.00 / 0.00 | 0.00 / 0.00 / 0.00 |
| 170 | 2.87 / 2.87 / 2.88 | 0.00 / 0.00 / 0.00 | 0.00 / 0.00 / 0.00 |
| 145 | 2.87 / 2.87 / 2.88 | 0.00 / 0.00 / 0.00 | 0.00 / 0.00 / 0.00 |
| 125 | 2.87 / 2.87 / 2.87 | 0.00 / 0.00 / 0.00 | 0.00 / 0.00 / 0.00 |
| 105 | 2.87 / 2.87 / 2.87 | 0.00 / 0.00 / 0.00 | 0.00 / 0.00 / 0.00 |
| 90 | 2.87 / 2.87 / 2.87 | 0.00 / 0.00 / 0.00 | 0.00 / 0.00 / 0.00 |
| 75 | 2.87 / 2.87 / 2.87 | 0.00 / 0.00 / 0.00 | 0.00 / 0.00 / 0.00 |
| 62 | 2.87 / 2.87 / 2.87 | 0.00 / 0.00 / 0.00 | 0.00 / 0.00 / 0.00 |
| 50 | 2.87 / 2.87 / 2.87 | 0.00 / 0.00 / 0.00 | 0.00 / 0.00 / 0.00 |
| 40 | 2.87 / 2.87 / 2.87 | 0.00 / 0.00 / 0.00 | 0.00 / 0.00 / 0.00 |
